# A molecule's splitting by DFT for S1: Mg3TeI10

Its self-consistent runs, the preliminary ones and those for corrections included. Energies and band edges depend on the cutoff and k-points, and different programs and functionals share no zero. A gap that is reported also takes in k-points off these meshes
| Program | Functional | Cutoff (eV) | Cell | Å³/atom | k-points | Energy (eV) | Band edges on its mesh (eV) | Pressure (GPa) | Largest force (eV/Å) |
| --- | --- | --- | --- | --- | --- | --- | --- | --- | --- |
| Our DFT code | r2scan | 500 | Mg6Te2I20 | 37.152 | 7 | −176131.84652 | 4.6067 6.7232 | 0.621 | 0.0451 |
| Our DFT code | r2scan | 500 | Mg6Te2I20 | 37.152 | 7 | −176131.84950 | 4.5951 6.7371 | 0.666 | 0.0019 |
| Our DFT code | r2scan | 500 | Mg6Te2I20 | 37.152 | 26 | −176131.84875 | 4.5949 6.7346 | 0.667 | 0.0020 |
| Our DFT code | r2scan | 500 | I20Mg6Te2 | 86.919 | 4 | −176130.41509 | −1.7685 0.4578 | 0.098 | 0.0088 |
| Our DFT code | r2scan | 500 | O1H2 | 650.000 | 1 | −600.36901 | −7.5538 −0.3217 | 0.000 | 0.0192 |
| Our DFT code | r2scan | 500 | I20Mg6Te2O1H2 | 78.507 | 4 | −176728.41110 | −1.3565 0.2355 | 0.084 | 0.5221 |
| Our DFT code | r2scan | 500 | I20Mg6Te2 | 86.919 | 4 | −176130.41509 | −1.7686 0.4577 | 0.098 | 0.0087 |
| Our DFT code | r2scan | 500 | I20Mg6Te2O1H2 | 78.507 | 4 | −176728.43245 | −1.3178 0.3103 | 0.074 | 0.4941 |
| Our DFT code | r2scan | 500 | I20Mg6Te2O1H2 | 78.507 | 4 | −176728.43578 | −1.3084 0.3139 | 0.082 | 0.4813 |
| Our DFT code | r2scan | 500 | I20Mg6Te2O1H2 | 78.507 | 4 | −176728.44236 | −1.3142 0.3183 | 0.082 | 0.4878 |
| Our DFT code | r2scan | 500 | I20Mg6Te2O1H2 | 78.507 | 4 | −176730.87156 | −1.5890 0.6133 | 0.088 | 0.2573 |
| Our DFT code | r2scan | 500 | I20Mg6Te2O1H2 | 78.507 | 4 | −176730.92639 | −1.5720 0.6368 | 0.068 | 0.1828 |
| Our DFT code | r2scan | 500 | I20Mg6Te2O1H2 | 78.507 | 4 | −176731.00407 | −1.5393 0.6607 | 0.050 | 0.2172 |
| Our DFT code | r2scan | 500 | I20Mg6Te2O1H2 | 78.507 | 4 | −176731.14861 | −1.4808 0.7094 | 0.006 | 0.3009 |
| Our DFT code | r2scan | 500 | I20Mg6Te2O1H2 | 78.507 | 4 | −176731.39431 | −1.4195 0.7587 | −0.020 | 0.3654 |
| Our DFT code | r2scan | 500 | I20Mg6Te2O1H2 | 78.507 | 4 | −176731.57868 | −1.4095 0.7422 | 0.031 | 0.2971 |
| Our DFT code | r2scan | 500 | I20Mg6Te2O1H2 | 78.507 | 4 | −176731.63931 | −1.4148 0.7189 | 0.087 | 0.1861 |
| Our DFT code | r2scan | 500 | I20Mg6Te2O1H2 | 78.507 | 4 | −176731.65509 | −1.4344 0.6832 | 0.114 | 0.1696 |
| Our DFT code | r2scan | 500 | I20Mg6Te2O1H2 | 78.507 | 4 | −176731.66657 | −1.4536 0.6553 | 0.108 | 0.1686 |
| Our DFT code | r2scan | 500 | I20Mg6Te2O1H2 | 78.507 | 4 | −176731.68294 | −1.4813 0.6156 | 0.109 | 0.1538 |
| Our DFT code | r2scan | 500 | I20Mg6Te2O1H2 | 78.507 | 4 | −176731.70179 | −1.5087 0.5787 | 0.100 | 0.1591 |
| Our DFT code | r2scan | 500 | I20Mg6Te2O1H2 | 78.507 | 4 | −176731.72101 | −1.5413 0.5415 | 0.097 | 0.1569 |
| Our DFT code | r2scan | 500 | I20Mg6Te2O1H2 | 78.507 | 4 | −176731.73648 | −1.5704 0.5081 | 0.088 | 0.1597 |
| Our DFT code | r2scan | 500 | I20Mg6Te2O1H2 | 78.507 | 4 | −176731.74086 | −1.5959 0.4746 | 0.085 | 0.1558 |
| Our DFT code | r2scan | 500 | I20Mg6Te2O1H2 | 78.507 | 4 | −176731.74102 | −1.5965 0.4764 | 0.085 | 0.1559 |
| Our DFT code | r2scan | 500 | I20Mg6Te2O1H2 | 78.507 | 4 | −176731.74284 | −1.5911 0.4701 | 0.079 | 0.1554 |
| Our DFT code | r2scan | 500 | I20Mg6Te2O1H2 | 78.507 | 4 | −176728.62423 | −1.3837 0.3183 | 0.051 | 0.3809 |
| Our DFT code | r2scan | 500 | I20Mg6Te2O1H2 | 78.507 | 6 | −176728.43664 | −1.3088 0.3096 | 0.082 | 0.4821 |
| Our DFT code | r2scan | 500 | I20Mg6Te2 | 86.919 | 6 | −176130.41501 | −1.7685 0.4336 | 0.098 | 0.0087 |
| Our DFT code | r2scan | 500 | I20Mg6Te2 | 86.919 | 4 | −176130.41455 | −1.7688 0.4583 | 0.100 | 0.0394 |
| Our DFT code | r2scan | 500 | I20Mg6Te2O1H2 | 78.507 | 6 | −176731.74285 | −1.5912 0.4581 | 0.079 | 0.1553 |
| Our DFT code | r2scan | 500 | I20Mg6Te2 | 86.919 | 4 | −176130.41508 | −1.7691 0.4572 | 0.098 | 0.0142 |
| Our DFT code | r2scan | 500 | I20Mg6Te2O1H2 | 78.507 | 6 | −176728.62480 | −1.3841 0.3177 | 0.051 | 0.3815 |
